# A search for the full decomposition for F2-1: K3AgSe2O6

Its self-consistent runs, the preliminary ones and those for corrections included. Energies and band edges depend on the cutoff and k-points, and different programs and functionals share no zero
| Program | Functional | Cutoff (eV) | Cell | Å³/atom | k-points | Energy (eV) | Pressure (GPa) | Largest force (eV/Å) |
| --- | --- | --- | --- | --- | --- | --- | --- | --- |
| VASP | r2scan+rvv10 (spin) | 500 | Ag8Se4 | 20.184 | 10 | −208.00235 |  | 0.0681 |
| VASP | r2scan+rvv10 | 600 | Ag8Se4 | 19.681 | 12 | −208.23296 | 0.037 | 0.0096 |
| VASP | r2scan+rvv10 (spin) | 500 | Ag8Se4 | 19.681 | 24 | −208.08990 |  | 0.0085 |
| VASP | r2scan+rvv10 | 500 | Ag8Se4 | 19.681 | 24 | −208.08989 |  | 0.0120 |
| VASP | r2scan+rvv10 | 600 | Ag8Se4 | 19.681 | 48 | −208.24038 | 0.020 | 0.0089 |
| VASP | r2scan+rvv10 (spin) | 500 | K8Se4O16 | 17.061 | 6 | −258.66438 |  | 0.2420 |
| VASP | r2scan+rvv10 | 600 | K8Se4O16 | 16.405 | 5 | −258.74893 | −0.015 | 0.0121 |
| VASP | r2scan+rvv10 | 600 | K8Se4O16 | 16.405 | 16 | −258.75004 | −0.026 | 0.0114 |
| VASP | r2scan+rvv10 (spin) | 500 | K2Se1 | 37.683 | 8 | −34.35633 |  | 0.0000 |
| VASP | r2scan+rvv10 | 600 | K2Se1 | 36.934 | 4 | −34.35852 | 0.007 | 0.0000 |
| VASP | r2scan+rvv10 | 600 | K2Se1 | 36.934 | 16 | −34.36234 | 0.018 | 0.0000 |
| VASP | r2scan+rvv10 (spin) | 500 | K2Ag2Se2 | 27.609 | 8 | −86.86229 |  | 0.0000 |
| VASP | r2scan+rvv10 | 600 | K2Ag2Se2 | 26.301 | 8 | −86.93220 | 0.056 | 0.0000 |
| VASP | r2scan+rvv10 | 600 | K2Ag2Se2 | 26.301 | 27 | −86.99303 | 0.030 | 0.0000 |
| VASP | r2scan+rvv10 | 600 | K2Ag2Se2 | 26.301 | 24 | −86.99231 | 0.030 | 0.0000 |
| VASP | r2scan+rvv10 (spin) | 500 | K6Se4Ag2 | 35.360 | 4 | −155.55285 |  | 0.0505 |
| VASP | r2scan+rvv10 | 600 | K6Se4Ag2 | 34.282 | 3 | −155.62669 | 0.021 | 0.0185 |
| VASP | r2scan+rvv10 | 600 | K6Se4Ag2 | 34.282 | 13 | −155.64194 | 0.032 | 0.0286 |
